# A swap for F1-3: K4TlSb6AuO18

Its self-consistent runs, the preliminary ones and those for corrections included. Energies and band edges depend on the cutoff and k-points, and different programs and functionals share no zero. A gap that is reported also takes in k-points off these meshes
| Program | Functional | Cutoff (eV) | Cell | Å³/atom | k-points | Energy (eV) | Band edges on its mesh (eV) | Pressure (GPa) | Largest force (eV/Å) |
| --- | --- | --- | --- | --- | --- | --- | --- | --- | --- |
| Our DFT code | r2scan+rvv10 | 500 | K8Tl2Au2Sb12O36 | 15.495 | 7 | −159992.16339 | 6.8607 9.1070 | −0.507 | 0.0977 |
| Our DFT code | r2scan+rvv10 | 500 | K8Tl2Au2Sb12O36 | 15.454 | 7 | −159992.17094 | 6.9037 9.1716 | 0.005 | 0.0070 |
| Our DFT code | r2scan+rvv10 | 500 | K8Tl2Au2Sb12O36 | 15.454 | 26 | −159992.17089 | 6.9053 9.1716 | 0.005 | 0.0070 |
| Our DFT code | r2scan+rvv10 | 500 | K8Tl2Au2Sb12O36 | 15.454 | 6 | −159992.15365 | 6.7728 9.1883 | 0.092 | 0.0089 |
| Our DFT code | r2scan+rvv10 (spin) | 500 | K8Tl2Au2Sb12O36 | 15.454 | 6 | −159992.15365 | 6.7728 9.1883 | 0.092 | 0.0089 |
| Our DFT code | r2scan+rvv10 | 500 | K8Tl2Au2Sb12O36 | 15.454 | 6 | −159992.15532 | 6.8954 9.1404 | 0.080 | 0.0071 |
| Our DFT code | r2scan+rvv10 (spin) | 500 | K8Tl2Au2Sb12O36 | 15.454 | 6 | −159992.15532 | 6.8955 9.1404 | 0.080 | 0.0072 |
| Our DFT code | r2scan+rvv10 | 500 | K8Tl2Au2Sb12O36 | 15.454 | 6 | −159992.09204 | 6.8227 9.2577 | 0.079 | 0.0149 |
| Our DFT code | r2scan+rvv10 (spin) | 500 | K8Tl2Au2Sb12O36 | 15.454 | 6 | −159992.09204 | 6.8227 9.2577 | 0.079 | 0.0149 |
| Our DFT code | r2scan+rvv10 (spin) | 500 | K8Tl2Au2Sb12O36 | 15.454 | 6 | −159992.09204 | 6.8227 9.2578 | 0.079 | 0.0149 |
| Our DFT code | r2scan+rvv10 | 500 | K8Tl2Au2Sb12O36 | 15.454 | 10 | −159992.17089 | 6.8479 9.1716 | 0.005 | 0.0070 |
| Our DFT code | r2scan+rvv10 | 500 | K8Tl2Au2Sb12O36 | 15.454 | 7 | −159992.17094 | 6.9037 9.1716 |  |  |
| Our DFT code | r2scan+rvv10 | 500 | K8Tl2Au2Sb12O36 | 15.454 | 7 | −159992.17094 | 6.9036 9.1716 |  |  |
| Our DFT code | r2scan+rvv10 | 500 | K8Tl2Au2Sb12O36 | 15.454 | 6 | −159992.16924 | 6.9054 9.1717 | 0.005 | 0.0071 |
| Our DFT code | r2scan+rvv10 | 500 | K8Tl2Au2Sb12O36 | 15.454 | 10 | −159992.15945 | 6.8286 9.1402 | 0.077 | 0.0097 |
| Our DFT code | r2scan+rvv10 | 500 | K8Tl2Au2Sb12O36 | 15.454 | 10 | −159992.15543 | 6.7539 9.1882 | 0.091 | 0.0093 |
| Our DFT code | r2scan+rvv10 | 500 | K8Tl2Au2Sb12O36 | 15.454 | 10 | −159992.09264 | 6.8119 9.1932 | 0.079 | 0.0149 |
| Our DFT code | r2scan+rvv10 | 500 | K8Tl2Au2Sb12O36 | 15.454 | 6 | −159992.16915 | 6.9085 9.1724 | 0.003 | 0.0129 |
